# A search under pressure: CsRbZn3AuH9

DFT here is VASP in r²SCAN+rVV10.

P1 at 15 GPa, as DFT relaxed it:
P1; a 4.509, b 4.533, c 7.950, α 105.2, β 97.9, γ 91.5
Cs 0.516 0.901 0.461
Rb 0.347 0.523 0.744
Zn 0.954 0.329 0.243
Zn 0.435 0.119 0.073
Zn 0.028 0.737 0.078
H 0.020 0.990 0.710
H 0.584 0.321 0.273
H 0.126 0.323 0.425
H 0.962 0.723 0.272
H 0.814 0.527 0.642
H 0.425 0.745 0.094
H 0.525 0.071 0.862
H 0.883 0.509 0.882
H 0.834 0.446 0.550
Au 0.911 0.136 0.911
Cs has 14 H at 2.68–3.15 Å; Rb has 12 H at 2.36–2.83 Å; Zn has 3 H at 1.55–1.78 Å; Au has 3 H at 1.71–1.77 Å; H–H contacts of 0.75 Å.

VASP's OSZICAR for P1 at 15 GPa, and the stress from its OUTCAR, to which the script adds a correction for the finite basis (the Pulay stress):
       N       E                     dE             d eps       ncg     rms          rms(c)
DAV:   1    -0.147670817568E+03   -0.14767E+03   -0.26055E+00  8816   0.387E+01    0.387E+01
DAV:   2    -0.147590250466E+03    0.80567E-01   -0.88049E-01  7648   0.346E+01    0.252E+01
DAV:   3    -0.147594039509E+03   -0.37890E-02   -0.18541E-01  7776   0.128E+01    0.707E+00
DAV:   4    -0.147584081710E+03    0.99578E-02   -0.63391E-02  7656   0.102E+01    0.719E-01
DAV:   5    -0.147585653961E+03   -0.15723E-02   -0.17578E-02  9344   0.234E+00    0.177E+00
DAV:   6    -0.147585842763E+03   -0.18880E-03   -0.26431E-03  8944   0.987E-01    0.119E+00
DAV:   7    -0.147585913321E+03   -0.70558E-04   -0.95563E-04  9104   0.118E+00    0.112E+00
DAV:   8    -0.147585881941E+03    0.31380E-04   -0.56469E-04  9008   0.618E-01    0.123E-01
DAV:   9    -0.147585890336E+03   -0.83950E-05   -0.13222E-04  9216   0.156E-01    0.101E-01
DAV:  10    -0.147585890793E+03   -0.45704E-06   -0.20746E-05  5568   0.818E-02
   1 F= -.14758589E+03 E0= -.14758589E+03  d E =-.480369E-32
  in kB     148.59872   148.20592   148.50710    -0.18900    -0.36649     0.35865
  external pressure =      148.44 kB  Pullay stress =        0.00 kB

P2 at 15 GPa, as DFT relaxed it:
P1; a 4.509, b 8.008, c 9.134, α 72.1, β 88.5, γ 81.6
Cs 0.488 0.457 0.206
Cs 0.504 0.453 0.709
Rb 0.675 0.741 0.877
Rb 0.651 0.738 0.376
Zn 0.116 0.072 0.818
Zn 0.580 0.069 0.001
Zn 0.976 0.071 0.317
Zn 0.046 0.239 0.527
Zn 0.572 0.069 0.511
Zn 0.054 0.237 0.034
H 0.982 0.699 0.131
H 0.425 0.265 0.014
H 0.882 0.419 0.939
H 0.043 0.266 0.214
H 0.209 0.636 0.917
H 0.582 0.090 0.314
H 0.483 0.855 0.591
H 0.135 0.871 0.799
H 0.185 0.541 0.936
H 0.990 0.702 0.628
H 0.421 0.270 0.508
H 0.882 0.421 0.428
H 0.034 0.274 0.705
H 0.179 0.636 0.452
H 0.510 0.088 0.813
H 0.473 0.860 0.095
H 0.115 0.876 0.299
H 0.178 0.550 0.435
Au 0.096 0.906 0.599
Au 0.085 0.904 0.099
Cs has 13 or 14 H at 2.60–3.10 Å; Rb has 11 or 12 H at 2.35–2.74 Å; Zn has 3 H at 1.55–1.80 Å; Au has 3 H at 1.71–1.78 Å; H–H contacts of 0.75 Å.

VASP's OSZICAR for P2 at 15 GPa, and the stress from its OUTCAR, to which the script adds a correction for the finite basis (the Pulay stress):
       N       E                     dE             d eps       ncg     rms          rms(c)
DAV:   1     0.308506236171E+04    0.30851E+04   -0.64969E+04  7314   0.319E+03
DAV:   2     0.914866085189E+03   -0.21702E+04   -0.18817E+04  5612   0.111E+03
DAV:   3    -0.808472090765E+02   -0.99571E+03   -0.93258E+03  8000   0.495E+02
DAV:   4    -0.321388487098E+03   -0.24054E+03   -0.22386E+03  8734   0.311E+02
DAV:   5    -0.352349567402E+03   -0.30961E+02   -0.30027E+02  9760   0.126E+02
DAV:   6    -0.354666955692E+03   -0.23174E+01   -0.22946E+01  9664   0.378E+01    0.268E+02
DAV:   7    -0.304671417916E+03    0.49996E+02   -0.14241E+01  9744   0.517E+01    0.135E+02
DAV:   8    -0.300732175060E+03    0.39392E+01   -0.48869E+00 10824   0.204E+01    0.266E+01
DAV:   9    -0.299969199760E+03    0.76298E+00   -0.16618E+00 10576   0.819E+00    0.201E+01
DAV:  10    -0.296444776570E+03    0.35244E+01   -0.31547E+00 10352   0.270E+01    0.175E+01
DAV:  11    -0.295576206996E+03    0.86857E+00   -0.59059E+00 10488   0.240E+01    0.139E+01
DAV:  12    -0.295255609022E+03    0.32060E+00   -0.20366E+00  9680   0.204E+01    0.633E+00
DAV:  13    -0.295256072133E+03   -0.46311E-03   -0.58276E-01  9184   0.450E+00    0.113E+01
DAV:  14    -0.295271770527E+03   -0.15698E-01   -0.19427E-01  9528   0.353E+00    0.908E+00
DAV:  15    -0.295238173191E+03    0.33597E-01   -0.36593E-02 10200   0.322E+00    0.567E+00
DAV:  16    -0.295241125544E+03   -0.29524E-02   -0.10062E-01 10368   0.572E+00    0.205E+00
DAV:  17    -0.295234279724E+03    0.68458E-02   -0.32269E-02  9352   0.221E+00    0.871E-01
DAV:  18    -0.295228025691E+03    0.62540E-02   -0.12511E-02 10048   0.260E+00    0.197E+00
DAV:  19    -0.295227408110E+03    0.61758E-03   -0.10290E-02 10296   0.613E-01    0.270E+00
DAV:  20    -0.295226300440E+03    0.11077E-02   -0.34358E-03  9912   0.130E+00    0.130E+00
DAV:  21    -0.295225905772E+03    0.39467E-03   -0.30850E-03 10664   0.657E-01    0.674E-01
DAV:  22    -0.295225818551E+03    0.87221E-04   -0.13442E-03  9600   0.936E-01    0.148E-01
DAV:  23    -0.295225797684E+03    0.20867E-04   -0.46884E-04 10616   0.385E-01    0.159E-01
DAV:  24    -0.295225532859E+03    0.26483E-03   -0.23008E-04  9984   0.348E-01    0.200E-01
DAV:  25    -0.295225528994E+03    0.38642E-05   -0.12855E-04  9256   0.810E-02    0.273E-01
DAV:  26    -0.295225528041E+03    0.95389E-06   -0.47009E-06  3760   0.488E-02
   1 F= -.29522553E+03 E0= -.29522553E+03  d E =-.105371E-10
  in kB     145.01670   145.02114   144.92491     0.12945     0.00865     0.05709
  external pressure =      144.99 kB  Pullay stress =        0.00 kB

P3 at 15 GPa, as DFT relaxed it:
P1; a 4.497, b 4.596, c 7.879, α 105.8, β 97.3, γ 91.2
Cs 0.484 0.918 0.433
Rb 0.312 0.539 0.719
Zn 0.937 0.345 0.217
Zn 0.403 0.117 0.048
Zn 0.866 0.754 0.049
H 0.999 0.006 0.676
H 0.558 0.339 0.245
H 0.094 0.325 0.399
H 0.956 0.730 0.251
H 0.781 0.558 0.614
H 0.473 0.761 0.066
H 0.507 0.090 0.835
H 0.853 0.512 0.851
H 0.796 0.463 0.523
Au 0.896 0.146 0.882
Cs has 13 H at 2.61–3.09 Å; Rb has 12 H at 2.37–2.80 Å; Zn has 3 H at 1.55–1.79 Å; Au has 3 H at 1.71–1.77 Å; H–H contacts of 0.75 Å.

VASP's OSZICAR for P3 at 15 GPa, and the stress from its OUTCAR, to which the script adds a correction for the finite basis (the Pulay stress):
       N       E                     dE             d eps       ncg     rms          rms(c)
DAV:   1    -0.147683591719E+03   -0.14768E+03   -0.26207E+00  8872   0.406E+01    0.378E+01
DAV:   2    -0.147598578655E+03    0.85013E-01   -0.90640E-01  7536   0.356E+01    0.241E+01
DAV:   3    -0.147601446126E+03   -0.28675E-02   -0.18058E-01  7704   0.125E+01    0.526E+00
DAV:   4    -0.147592893818E+03    0.85523E-02   -0.60407E-02  7632   0.959E+00    0.514E-01
DAV:   5    -0.147594390902E+03   -0.14971E-02   -0.16783E-02  9416   0.230E+00    0.178E+00
DAV:   6    -0.147594613790E+03   -0.22289E-03   -0.26603E-03  8928   0.764E-01    0.140E+00
DAV:   7    -0.147594658599E+03   -0.44809E-04   -0.73186E-04  9400   0.752E-01    0.199E-01
DAV:   8    -0.147594649699E+03    0.89006E-05   -0.33959E-04  9168   0.505E-01    0.180E-01
DAV:   9    -0.147594660247E+03   -0.10548E-04   -0.92913E-05  9056   0.170E-01    0.509E-02
DAV:  10    -0.147594660347E+03   -0.99804E-07   -0.10597E-05  4648   0.663E-02
   1 F= -.14759466E+03 E0= -.14759466E+03  d E =-.513335E-47
  in kB     146.36038   146.43716   146.48680    -0.02161    -0.23268     0.33814
  external pressure =      146.43 kB  Pullay stress =        0.00 kB

Zn2Au at 15 GPa, as DFT relaxed it:
Pnma; a 4.671, b 4.329, c 16.154, α 90.0, β 90.0, γ 90.0
Zn 4c 0.602 0.750 0.876
Zn 4c 0.092 0.750 0.789
Zn 4c 0.577 0.750 0.374
Zn 4c 0.922 0.250 0.538
Au 4c 0.900 0.250 0.049
Au 4c 0.928 0.250 0.702
Zn has 12 neighbours at 2.60–2.82 Å; Au has 12 neighbours at 2.62–2.83 Å.

VASP's OSZICAR for Zn2Au at 15 GPa, and the stress from its OUTCAR, to which the script adds a correction for the finite basis (the Pulay stress):
       N       E                     dE             d eps       ncg     rms          rms(c)
DAV:   1    -0.534974409680E+03   -0.53497E+03   -0.84954E+00 27472   0.413E+01    0.837E+00
DAV:   2    -0.534569692737E+03    0.40472E+00   -0.23344E+00 23368   0.410E+01    0.527E+00
DAV:   3    -0.534624304029E+03   -0.54611E-01   -0.81264E-01 22160   0.291E+01    0.226E+00
DAV:   4    -0.534608217276E+03    0.16087E-01   -0.31314E-01 19880   0.233E+01    0.390E-01
DAV:   5    -0.534614037000E+03   -0.58197E-02   -0.10166E-01 24392   0.575E+00    0.347E-01
DAV:   6    -0.534614727853E+03   -0.69085E-03   -0.28241E-02 22976   0.220E+00    0.294E-01
DAV:   7    -0.534615668103E+03   -0.94025E-03   -0.89949E-03 18904   0.375E+00    0.215E-01
DAV:   8    -0.534614938925E+03    0.72918E-03   -0.34739E-03 28664   0.129E+00    0.949E-02
DAV:   9    -0.534614687832E+03    0.25109E-03   -0.64340E-04 22480   0.101E+00    0.485E-02
DAV:  10    -0.534614668645E+03    0.19187E-04   -0.62391E-04 24032   0.255E-01    0.370E-02
DAV:  11    -0.534614657186E+03    0.11459E-04   -0.11373E-04 17288   0.201E-01    0.355E-02
DAV:  12    -0.534614596702E+03    0.60484E-04   -0.19731E-04 16184   0.511E-01    0.181E-02
DAV:  13    -0.534614568312E+03    0.28390E-04   -0.20369E-05 11976   0.845E-02    0.110E-02
DAV:  14    -0.534614566874E+03    0.14379E-05   -0.16646E-06  9448   0.609E-02
   1 F= -.53461457E+03 E0= -.53460370E+03  d E =-.217351E-01
  in kB     150.49471   146.06885   156.17617     0.00000     0.00000     0.00000
  external pressure =      150.91 kB  Pullay stress =        0.00 kB

Rb2ZnH4 at 15 GPa, as DFT relaxed it:
Pnma; a 7.128, b 5.266, c 9.299, α 90.0, β 90.0, γ 90.0
Rb 4c 0.673 0.250 0.600
Rb 4c 0.973 0.250 0.321
Zn 4c 0.755 0.250 0.918
H 8d 0.839 0.496 0.845
H 4c 0.533 0.250 0.894
H 4c 0.320 0.250 0.420
Rb has 9 or 11 H at 2.45–3.02 Å; Zn has 4 H at 1.58–1.59 Å.

VASP's OSZICAR for Rb2ZnH4 at 15 GPa, and the stress from its OUTCAR, to which the script adds a correction for the finite basis (the Pulay stress):
       N       E                     dE             d eps       ncg     rms          rms(c)
DAV:   1    -0.219784790338E+03   -0.21978E+03   -0.45799E+00  4592   0.220E+01    0.424E+01
DAV:   2    -0.219697286555E+03    0.87504E-01   -0.12023E+00  4272   0.205E+01    0.271E+01
DAV:   3    -0.219724341594E+03   -0.27055E-01   -0.43501E-01  4216   0.146E+01    0.834E+00
DAV:   4    -0.219687589641E+03    0.36752E-01   -0.16860E-01  3864   0.916E+00    0.102E+00
DAV:   5    -0.219693557585E+03   -0.59679E-02   -0.57132E-02  4992   0.779E-01    0.615E+00
DAV:   6    -0.219693558065E+03   -0.47965E-06   -0.61054E-03  4616   0.616E-01    0.333E+00
DAV:   7    -0.219693630446E+03   -0.72382E-04   -0.11432E-03  4984   0.202E-01    0.160E+00
DAV:   8    -0.219693717362E+03   -0.86916E-04   -0.19270E-03  3680   0.821E-01    0.348E+00
DAV:   9    -0.219693588088E+03    0.12927E-03   -0.92865E-04  3448   0.578E-01    0.939E-02
DAV:  10    -0.219693603608E+03   -0.15520E-04   -0.14733E-04  3240   0.575E-02    0.241E-01
DAV:  11    -0.219693605151E+03   -0.15422E-05   -0.54495E-05  2120   0.456E-02
   1 F= -.21969361E+03 E0= -.21969361E+03  d E =-.344938E-17
  in kB     146.40003   147.50118   147.84997     0.00000     0.00000     0.00000
  external pressure =      147.25 kB  Pullay stress =        0.00 kB

Cs2ZnH4 at 15 GPa, as DFT relaxed it:
I4/mmm; a 3.729, b 3.729, c 12.821, α 90.0, β 90.0, γ 90.0
Cs 4e 0.000 0.000 0.657
Zn 2a 0.000 0.000 0.000
H 4e 0.500 0.500 0.629
H 4c 0.000 0.500 0.000
Cs has 9 H at 2.66–2.75 Å; Zn has 6 H at 1.66–1.86 Å.

VASP's OSZICAR for Cs2ZnH4 at 15 GPa, and the stress from its OUTCAR, to which the script adds a correction for the finite basis (the Pulay stress):
       N       E                     dE             d eps       ncg     rms          rms(c)
DAV:   1    -0.749062429387E+02   -0.74906E+02   -0.12143E+00  5184   0.716E+00    0.334E+00
DAV:   2    -0.748986792858E+02    0.75637E-02   -0.60607E-02  5760   0.374E+00    0.208E+00
DAV:   3    -0.748914202362E+02    0.72590E-02   -0.30247E-02  5776   0.180E+00    0.474E-01
DAV:   4    -0.748914660112E+02   -0.45775E-04   -0.83305E-03  5096   0.883E-01    0.201E-01
DAV:   5    -0.748914581328E+02    0.78784E-05   -0.66373E-04  5952   0.421E-01    0.117E-01
DAV:   6    -0.748914826285E+02   -0.24496E-04   -0.15575E-04  5456   0.136E-01    0.228E-02
DAV:   7    -0.748914525957E+02    0.30033E-04   -0.21138E-05  5888   0.485E-02    0.172E-02
DAV:   8    -0.748914479318E+02    0.46639E-05   -0.14749E-05  5728   0.202E-02    0.674E-03
DAV:   9    -0.748914486831E+02   -0.75124E-06   -0.59477E-07  3160   0.577E-03
   1 F= -.74891449E+02 E0= -.74891449E+02  d E =-.454561E-27
  in kB     150.92267   150.92267   151.51975     0.00000    -0.00000     0.00000
  external pressure =      151.12 kB  Pullay stress =        0.00 kB

H at 15 GPa, as DFT relaxed it:
Cmce; a 3.315, b 3.271, c 3.305, α 90.0, β 90.0, γ 90.0
H 8f 0.500 0.581 0.577
H–H contacts of 0.74 Å.

VASP's OSZICAR for H at 15 GPa, and the stress from its OUTCAR, to which the script adds a correction for the finite basis (the Pulay stress):
       N       E                     dE             d eps       ncg     rms          rms(c)
DAV:   1    -0.131256432938E+02   -0.13126E+02   -0.14565E-01 10984   0.177E+00    0.134E-01
DAV:   2    -0.131260122235E+02   -0.36893E-03   -0.80159E-04 15024   0.160E-01    0.817E-02
DAV:   3    -0.131261375215E+02   -0.12530E-03   -0.18274E-04 11312   0.734E-02    0.846E-03
DAV:   4    -0.131261378178E+02   -0.29633E-06   -0.63925E-07 15128   0.428E-03    0.620E-03
DAV:   5    -0.131261368725E+02    0.94525E-06   -0.99902E-07 11696   0.470E-03
   1 F= -.13126137E+02 E0= -.13126137E+02  d E =-.166925E-11
  in kB     140.18842   140.56142   140.19914     0.00000     0.00000     0.00000
  external pressure =      140.32 kB  Pullay stress =        0.00 kB
